# Phonons of SnO2 in DFT: Sr3Sn2Mo7O28

Calculated with VASP (r²SCAN+rVV10) and phonopy.

## The displacements

| Run | Atom | Displacement (Å) | Energy above the undisplaced cell (meV) | Restoring force over displacement (eV/Å²) | Electronic steps |
| --- | --- | --- | --- | --- | --- |
| 1 | O 1 | 0.0000 0.0190 0.0064 | 4.86 | 14.825 | 12 |
| 2 | O 1 | 0.0179 0.0089 0.0000 | 3.09 | 6.459 | 16 |
| 3 | O 1 | −0.0089 0.0000 −0.0179 | 5.09 | 16.446 | 17 |
| 4 | O 27 | 0.0000 0.0190 0.0064 | 4.82 | 14.758 | 18 |
| 5 | O 27 | 0.0179 0.0089 0.0000 | 6.05 | 22.455 | 44 |
| 6 | O 27 | −0.0089 0.0000 −0.0179 | 4.93 | 15.660 | 19 |
| 7 | Sn 53 | 0.0000 0.0190 0.0064 | 6.43 | 23.826 | 19 |
| 8 | Sn 53 | 0.0179 0.0089 0.0000 | 5.89 | 20.468 | 20 |
| 9 | Sn 53 | −0.0089 0.0000 −0.0179 | 8.04 | 31.216 | 12 |
| 10 | Sn 66 | 0.0000 0.0190 0.0064 | 6.54 | 23.692 | 11 |
| 11 | Sn 66 | 0.0179 0.0089 0.0000 | 6.73 | 24.725 | 11 |
| 12 | Sn 66 | −0.0089 0.0000 −0.0179 | 7.93 | 31.370 | 14 |
| 13 | O 1 | 0.0000 −0.0190 −0.0064 | 4.69 | 14.806 | 11 |
| 14 | O 1 | −0.0179 −0.0089 0.0000 | 3.12 | 6.449 | 18 |
| 15 | O 1 | 0.0089 0.0000 0.0179 | 4.93 | 15.643 | 12 |
| 16 | O 27 | 0.0000 −0.0190 −0.0064 | 4.68 | 14.798 | 20 |
| 17 | O 27 | −0.0179 −0.0089 0.0000 | 6.30 | 23.098 | 40 |
| 18 | O 27 | 0.0089 0.0000 0.0179 | 5.11 | 16.452 | 11 |
| 19 | Sn 53 | 0.0000 −0.0190 −0.0064 | 6.53 | 23.720 | 21 |
| 20 | Sn 53 | −0.0179 −0.0089 0.0000 | 5.85 | 20.480 | 17 |
| 21 | Sn 53 | 0.0089 0.0000 0.0179 | 8.05 | 31.278 | 28 |
| 22 | Sn 66 | 0.0000 −0.0190 −0.0064 | 6.54 | 23.698 | 5 |
| 23 | Sn 66 | −0.0179 −0.0089 0.0000 | 6.76 | 24.719 | 16 |
| 24 | Sn 66 | 0.0089 0.0000 0.0179 | 8.06 | 31.322 | 12 |

## The run that the report quotes

```
DAV:   8    -0.108341467880E+04    0.18235E-02   -0.41183E-03 12056   0.110E+00    0.227E+00
DAV:   9    -0.108341441203E+04    0.26677E-03   -0.16732E-03 12320   0.628E-01    0.134E+00
DAV:  10    -0.108341440344E+04    0.85912E-05   -0.10821E-03 11544   0.923E-01    0.699E-02
DAV:  11    -0.108341457601E+04   -0.17257E-03   -0.94363E-04 11864   0.571E-01    0.455E-01
DAV:  12    -0.108341459785E+04   -0.21840E-04   -0.50696E-04 10384   0.267E-01    0.411E-01
DAV:  13    -0.108341459829E+04   -0.43612E-06   -0.52335E-05  7984   0.431E-02    0.395E-01
DAV:  14    -0.108341460060E+04   -0.23158E-05   -0.46905E-06  5528   0.104E-01
   1 F= -.10834146E+04 E0= -.10834146E+04  d E =-.114136E-28
```

```
  FREE ENERGIE OF THE ION-ELECTRON SYSTEM (eV)
  ---------------------------------------------------
  free  energy   TOTEN  =     -1083.41460060 eV

  energy  without entropy=    -1083.41460060  energy(sigma->0) =    -1083.41460060
 POSITION                                       TOTAL-FORCE (eV/Angst)
 -----------------------------------------------------------------------------------
     -1.45173      1.45173     -8.00141        -0.052347      0.040799     -0.106485
     -1.45173      1.45173     -4.80084         0.007198     -0.005862      0.016837
      8.04278      6.19899     -1.60028         0.011286     -0.003189      0.001044
      3.29552      6.19899     -8.00141         0.006767     -0.006347     -0.005756
      3.29552     10.94625     -4.80084         0.004674     -0.003670      0.001393
      3.29552     10.94625     -1.60028         0.002392     -0.002308      0.009388
      3.29552     10.94625      1.60028         0.012275     -0.022571     -0.082389
     -1.45173      6.19899     -4.80084         0.003674     -0.003264      0.003837
     -1.45173      6.19899     -1.60028         0.004752     -0.006886      0.002777
      8.04278     10.94625      1.60028         0.004945     -0.003870     -0.004355
     -1.45173      6.19899     -8.00141        -0.000098      0.003985     -0.001919
      3.29552      6.19899     -4.80084         0.002723     -0.006085      0.004538
      3.29552      6.19899     -1.60028        -0.002118     -0.000982     -0.003387
     -3.29552      3.29552     -8.00141         0.002311     -0.012234     -0.078570
      6.19899      8.04278     -4.80084        -0.003731      0.004459      0.009275
      6.19899      8.04278     -1.60028        -0.001944      0.003860      0.000760
      6.19899      8.04278      1.60028        -0.002128      0.003917     -0.003951
      1.45173      3.29552     -8.00141         0.004110      0.004861      0.001975
      1.45173      3.29552     -4.80084         0.000881      0.001167      0.016555
      1.45173      3.29552     -1.60028        -0.066803      0.058035     -0.121673
     -3.29552      8.04278     -4.80084        -0.008767      0.006627     -0.004139
      6.19899     12.79004     -1.60028        -0.004824      0.001676      0.004057
      6.19899     12.79004      1.60028         0.000581      0.001803     -0.006568
      1.45173      8.04278      1.60028        -0.006558      0.011639     -0.002246
      1.45173      8.04278     -4.80084        -0.001503     -0.000070      0.001661
      1.45173      8.04278     -1.60028        -0.003151      0.003705      0.003333
      3.82536      3.82536     -0.00000        -0.042778     -0.034098     -0.035659
     -0.92189      3.82536     -6.40113         0.007809      0.009876      0.014340
     -0.92189      3.82536     -3.20056         0.008489     -0.002873      0.013548
      8.57262      8.57262     -0.00000         0.002428     -0.006306     -0.016470
      3.82536     13.31988     -6.40113         0.004819      0.004594     -0.001331
      3.82536      3.82536     -6.40113        -0.006448     -0.006925      0.002173
      3.82536      3.82536     -3.20056        -0.018583     -0.015896      0.006204
     -0.92189      8.57262     -6.40113        -0.005149     -0.007626     -0.016575
     -0.92189      8.57262     -3.20056        -0.003555     -0.015083      0.010928
     -0.92189      8.57262     -0.00000         0.000649     -0.000469      0.002690
      3.82536      8.57262      0.00000        -0.003968      0.004110      0.004166
      3.82536      8.57262     -6.40113        -0.010535     -0.003875      0.003863
      3.82536      8.57262     -3.20056        -0.003383     -0.002402      0.003385
      0.92189      0.92189     -0.00000        -0.036469     -0.027884     -0.034349
      5.66915      5.66915     -6.40113        -0.011651     -0.008387      0.006019
      5.66915      5.66915     -3.20056         0.000410     -0.000096      0.002467
      5.66915      5.66915     -0.00000         0.011444      0.010990     -0.000818
      0.92189     10.41641     -6.40113         0.008979      0.000416     -0.016466
      0.92189     10.41641     -3.20056         0.014911      0.004673      0.013290
      0.92189     10.41641     -0.00000         0.015224      0.017881      0.015497
     -3.82536      5.66915     -6.40113         0.003535      0.010634      0.003684
      5.66915     10.41641     -3.20056         0.002984      0.003622      0.003823
      5.66915     10.41641     -0.00000        -0.003293      0.003275      0.004288
      0.92189      5.66915     -0.00000         0.001818     -0.001393     -0.016163
      0.92189      5.66915     -6.40113         0.008272      0.006245      0.001820
      0.92189      5.66915     -3.20056         0.003343     -0.008985      0.011459
      0.00000      4.74726      1.60028         0.025566     -0.022335      0.017557
      4.74726      9.49451     -4.80084         0.003636     -0.002882     -0.006150
      4.74726      9.49451     -1.60028         0.000106     -0.001826     -0.006413
      4.74726      9.49451      1.60028         0.026440     -0.020435      0.016355
      0.00000      4.74726     -8.00141        -0.024669     -0.029760     -0.005762
     -0.00000      4.74726     -4.80084        -0.008970      0.000322     -0.022845
     -0.00000      4.74726     -1.60028        -0.046330      0.048376     -0.001900
      4.74726      4.74726     -8.00141         0.003215      0.000197      0.023609
      4.74726      4.74726     -4.80084         0.008410      0.008796     -0.016144
      4.74726      4.74726     -1.60028         0.005697     -0.001154      0.025200
      0.00000      9.49451      1.60028        -0.021855     -0.028851     -0.006767
      0.00000      9.49451     -4.80084        -0.045281      0.048787     -0.001181
      0.00000      9.49451     -1.60028        -0.012055      0.000890     -0.019503
      2.36476      2.37363     -0.01793         0.200541      0.022560      0.600741
     -2.37363      2.37363     -6.40113         0.019703     -0.008148     -0.110527
      7.12089      7.12089     -3.20056        -0.008870     -0.001921     -0.013687
      7.12089      7.12089      0.00000        -0.009794     -0.002569      0.005189
      2.37363     11.86814     -6.40113        -0.010728     -0.005052      0.005143
      2.37363     11.86814     -3.20056        -0.005722     -0.002873     -0.013525
      2.37363      2.37363     -3.20056         0.018471     -0.009919     -0.112686
     -2.37363      7.12089     -6.40113         0.003313     -0.008188      0.003690
     -2.37363      7.12089     -3.20056         0.005827      0.006909     -0.004946
      7.12089     11.86814      0.00000         0.001150      0.001444      0.002112
      2.37363      7.12089     -0.00000         0.004742     -0.006851      0.001279
      2.37363      7.12089     -6.40113         0.000155      0.003611      0.003775
      2.37363      7.12089     -3.20056         0.003404      0.007662     -0.004418
 -----------------------------------------------------------------------------------
    total drift:                                0.001362      0.000630      0.000400
```

## Frequencies at the wave vectors that the supercell holds, in THz

(−0.231, −0.308, −0.385): 2.91 3.92 5.09 5.64 6.62 7.07 7.24 7.53 9.23 9.77 15.09 15.41 15.77 16.50 17.98 18.64 21.99 22.44

(0.308, 0.077, −0.154): 3.17 3.45 5.85 5.98 6.51 7.30 7.71 7.88 8.36 9.85 15.91 16.04 16.24 17.23 18.09 20.06 20.36 22.31

(0.077, −0.231, 0.462): 3.20 3.70 4.06 4.48 5.91 6.04 7.46 7.69 10.40 10.56 14.15 14.26 15.67 15.94 18.25 18.35 22.69 22.85

(−0.462, 0.385, 0.231): 3.45 3.72 5.07 5.67 7.25 7.47 7.78 8.08 9.36 9.74 14.69 15.62 16.86 16.93 18.22 19.10 21.53 21.69

(0.385, −0.154, 0.308): 3.48 4.10 4.84 5.78 6.90 7.48 7.94 8.69 8.92 9.34 14.96 15.85 16.58 16.80 18.44 19.50 21.19 21.94

(−0.154, 0.462, 0.077): 3.80 4.13 4.86 5.05 6.17 6.36 7.08 7.26 9.82 10.06 14.66 14.68 15.56 15.84 18.60 18.83 22.53 22.67

Further known sources of error: the electrons' incomplete convergence.
